# A swap for S1: LiSn2Pd2Cl9

Its self-consistent runs, the preliminary ones and those for corrections included. Energies and band edges depend on the cutoff and k-points, and different programs and functionals share no zero. A gap that is reported also takes in k-points off these meshes
| Program | Functional | Cutoff (eV) | Cell | Å³/atom | k-points | Energy (eV) | Band edges on its mesh (eV) | Pressure (GPa) | Largest force (eV/Å) |
| --- | --- | --- | --- | --- | --- | --- | --- | --- | --- |
| Our DFT code | r2scan+rvv10 | 500 | Li1Pd2Sn2Cl9 | 26.305 | 18 | −36007.27052 | 3.4527 4.8460 | −0.038 | 0.0298 |
| Our DFT code | r2scan+rvv10 | 500 | Li1Pd2Sn2Cl9 | 26.284 | 18 | −36007.27089 | 3.4637 4.8568 | −0.000 | 0.0035 |
| Our DFT code | r2scan+rvv10 | 500 | Li1Pd2Sn2Cl9 | 26.284 | 62 | −36007.27090 | 3.4636 4.8568 | −0.000 | 0.0035 |
| Our DFT code | r2scan+rvv10 | 500 | Sn10Li5Pd10Cl45 | 26.284 | 3 | −180035.09837 | 3.5732 4.7798 | 0.124 | 0.0152 |
| Our DFT code | r2scan+rvv10 (spin) | 500 | Sn10Li5Pd10Cl45 | 26.284 | 3 | −180035.09837 | 3.5732 4.7798 | 0.123 | 0.0152 |
| Our DFT code | r2scan+rvv10 (spin) | 500 | Sn10Li5Pd10Cl45 | 26.284 | 3 | −180035.09837 | 3.5732 4.7798 | 0.124 | 0.0152 |
| Our DFT code | r2scan+rvv10 | 500 | Pd10Li5Sn10Cl45 | 26.284 | 3 | −180035.05928 | 3.4214 4.5603 | 0.076 | 0.0089 |
| Our DFT code | r2scan+rvv10 (spin) | 500 | Pd10Li5Sn10Cl45 | 26.284 | 3 | −180035.05928 | 3.4214 4.5603 | 0.076 | 0.0089 |
| Our DFT code | r2scan+rvv10 | 500 | Pd10Li5Sn10Cl45 | 26.284 | 3 | −180035.17088 | 3.5273 4.7128 | 0.056 | 0.0047 |
| Our DFT code | r2scan+rvv10 (spin) | 500 | Pd10Li5Sn10Cl45 | 26.284 | 3 | −180035.17088 | 3.5273 4.7128 | 0.056 | 0.0047 |
| Our DFT code | r2scan+rvv10 | 500 | Li1Pd2Sn2Cl9 | 26.284 | 31 | −36007.27088 | 3.4636 4.8592 | −0.000 | 0.0035 |
| Our DFT code | r2scan+rvv10 | 500 | Li1Pd2Sn2Cl9 | 26.284 | 18 | −36007.27089 | 3.4637 4.8568 |  |  |
| Our DFT code | r2scan+rvv10 | 500 | Li1Pd2Sn2Cl9 | 26.284 | 11 | −36007.27083 | 3.4637 4.8569 | 0.000 | 0.0034 |
| Our DFT code | r2scan+rvv10 | 500 | Pd10Li5Sn10Cl45 | 26.284 | 7 | −180035.17134 | 3.5257 4.7182 | 0.056 | 0.0046 |
| Our DFT code | r2scan+rvv10 | 500 | Sn10Li5Pd10Cl45 | 26.284 | 7 | −180035.09856 | 3.5731 4.7832 | 0.124 | 0.0153 |
| Our DFT code | r2scan+rvv10 | 500 | Pd10Li5Sn10Cl45 | 26.284 | 7 | −180035.05999 | 3.4227 4.5607 | 0.076 | 0.0089 |
| Our DFT code | r2scan+rvv10 | 500 | Li5Pd10Sn10Cl45 | 26.284 | 3 | −180036.35400 | 3.4633 4.8568 | 0.001 | 0.0102 |
